# Thermal expansion and heat capacity: Be3V3Cu2IO12, polymorph S7

The nominal charges in Be3V3Cu2IO12 are Be +2, V +5, Cu +2, I -1 and O -2.

Thermal expansion and heat capacity of polymorph S7, from harmonic phonons in the learned potential
| At 300 K | Value | Error bar | The bar covers |
| --- | --- | --- | --- |
| Volume expansion, first order (10⁻⁶/K) | 8.7 | ±1.6 | supercell, mesh and strain; the two theories |
| Volume expansion, quasi-harmonic over volume (10⁻⁶/K) | 10.3 | ±1.7 | the two theories; the fit's range |
| Grüneisen parameter, αBV/Cv | 0.24 | ±0.04 | supercell, mesh and strain; the two theories |
| Cp (J/(K mol of atoms)) | 17.29 | ±0.01 | supercell, mesh and strain; the expansion's bar |
| Vibrational entropy (J/(K mol of atoms)) | 18.67 | ±0.01 | supercell, mesh and strain |
| Static bulk modulus (GPa) | 55.6 | ±0.1 | supercell, mesh and strain |
| Bulk modulus, quasi-harmonic over volume (GPa) | 51.9 | ±0.6 | the fit's range |
| Cp (J/(g K)) | 0.580 | ±0.001 | supercell, mesh and strain; the expansion's bar |
| Debye temperature of the hot limit, from the mean square frequency (K) | 972 | not calculated | nothing |

Linear expansion of S7 at 300 K, to first order (10⁻⁶/K)
| Run | Along a | Along b | Along c | Least principal value | Middle | Greatest |
| --- | --- | --- | --- | --- | --- | --- |
| Main | 2.2 | 4.5 | 1.8 | −1.6 | 2.2 | 8.1 |
| Repeated with other settings | 2.3 | 4.1 | 2.0 | −1.6 | 2.3 | 7.8 |

Against temperature
| T (K) | Volume expansion, first order (10⁻⁶/K) | Volume expansion, quasi-harmonic over volume (10⁻⁶/K) | Cp, first order (J/(g K)) | Bulk modulus, quasi-harmonic over volume (GPa) |
| --- | --- | --- | --- | --- |
| 100 | 0.1 | 0.6 | 0.249 | 53.6 |
| 200 | 4.7 | 5.6 | 0.451 | 52.8 |
| 300 | 8.7 | 10.3 | 0.580 | 51.9 |
| 400 | 11.4 | 13.6 | 0.662 | 50.9 |
| 600 | 14.2 | 18.0 | 0.746 | 48.8 |
| 900 | 15.8 | 22.4 | 0.796 | 45.4 |

Sources of the error bar on the first-order volume expansion of S7, added in quadrature
| Source | Arithmetic | Change (10⁻⁶/K) |
| --- | --- | --- |
| supercell, mesh and strain | 8.57 − 8.72 | −0.15 |
| the two theories | 10.27 − 8.72 | 1.55 |

Limits and warnings
No bar covers anharmonicity beyond the quasi-harmonic level or the functional's error.
The potential has no spins, so magnetic order, its heat capacity and its coupling to the lattice are left out.
For Cu in S7 41% of the rms force isn't harmonic at 600 K, so that element's motion is rough from there.
No separate long-range electric term is added to the phonons, so the splitting of longitudinal from transverse optical modes is missing at Γ and rough near it.
Values above room temperature assume that the phase survives.

Wall time and hardware
The relaxation and the phonons at rest, under strain and at each volume, with their tests, in the learned potential, for S7 (42 atoms in the cell): 158 s on one H100 and 20 CPU cores, both shared with up to five other calculations.
